# Powder patterns and thermal motion: SrCoCu3O4, polymorph S134

DFT here is VASP in r²SCAN+rVV10.

The nominal charges in SrCoCu3O4 are Sr +2, Co +3, Cu +1 and O -2.

Conventional cell of polymorph S134 at 300 K, from DFT's static cell and the learned potential's expansion by zero-point and thermal motion together
| Space group | a (Å) | b | c | α (°) | β | γ |
| --- | --- | --- | --- | --- | --- | --- |
| P1 | 6.187 | 6.373 | 13.050 | 90.6 | 89.9 | 89.9 |

Its highest X-ray peaks from 2θ = 3.1° to 70°, simulated for a wavelength of 1.5406 Å and lines 0.12° wide, each given by the reflection that adds the most at its top, and how far the learned potential's own cell would shift that
| h k l | d (Å) | 2θ (°) | Peak's height (highest = 100) | Shift in 2θ (°) |
| --- | --- | --- | --- | --- |
| 0 1 −4 | 2.916 | 30.64 | 100 | −0.10 |
| 0 2 −2 | 2.874 | 31.09 | 77 | −0.10 |
| 2 0 −2 | 2.794 | 32.01 | 75 | −0.28 |
| 2 1 1 | 2.721 | 32.89 | 64 | −0.27 |
| −1 1 4 | 2.618 | 34.22 | 69 | −0.41 |
| 2 −1 2 | 2.564 | 34.96 | 96 | −0.21 |

Mean square displacements in S134 at 300 K, in the learned potential (Å²)
| O | Co | Cu | Sr |
| --- | --- | --- | --- |
| 0.0167 | 0.0127 | 0.0163 | 0.0162 |

Limits and warnings
Texture, absorption, anomalous scattering and diffuse scattering are left out.
The neutron pattern is the nuclei's alone, with no magnetic lines.
In S134 43% of the rms force at 600 K isn't harmonic, so its values at that temperature and above are rough.
For Sr in S134 43% of the rms force isn't harmonic at 300 K, so that element's motion is rough from there.
No separate long-range electric term is added to the phonons, so the splitting of longitudinal from transverse optical modes is missing at Γ and rough near it.
Fluorescence from Co would raise the background at this wavelength (copper Kα₁).
